# A comparison of methods: Cr2SnCl10 (part 2 of 2)

The nominal charges in Cr2SnCl10 are Cr +3, Sn +4 and Cl -1.

VASP's OUTCAR for polymorph S6, relaxed in r2SCAN+D3(BJ)
  FREE ENERGIE OF THE ION-ELECTRON SYSTEM (eV)
  ---------------------------------------------------
  free  energy   TOTEN  =      -550.97936084 eV
  energy  without entropy=     -550.97936084  energy(sigma->0) =     -550.97936084
 Edisp (eV)   -5.13121
  in kB      -2.40115    -2.26386    -2.24062     0.00305    -0.00230    -0.00141
  external pressure =       -2.30 kB  Pullay stress =        0.00 kB
 VOLUME and BASIS-vectors are now :
 -----------------------------------------------------------------------------
  energy-cutoff  :      600.00
  volume of cell :     1427.65
      direct lattice vectors                 reciprocal lattice vectors
     5.932467626  0.000146141 -0.000739942     0.168564914  0.000018821  0.007973045
    -0.001140356 10.319328613 -0.000250309    -0.000002373  0.096905532  0.000109702
    -1.103045714 -0.026426980 23.320489535     0.000005348  0.000001041  0.042881001
  length of vectors
     5.932467674 10.319328679 23.346576631     0.168753371  0.096905594  0.042881001

VASP's OUTCAR for polymorph S6, relaxed in r2SCAN+D4
  FREE ENERGIE OF THE ION-ELECTRON SYSTEM (eV)
  ---------------------------------------------------
  free  energy   TOTEN  =      -550.18320795 eV
  energy  without entropy=     -550.18320795  energy(sigma->0) =     -550.18320795
  Edisp (eV):   -4.29445
  in kB      -3.29978    -2.88579    -3.09783     0.00404    -0.00622    -0.00127
  external pressure =       -3.09 kB  Pullay stress =        0.00 kB
 VOLUME and BASIS-vectors are now :
 -----------------------------------------------------------------------------
  energy-cutoff  :      600.00
  volume of cell :     1440.48
      direct lattice vectors                 reciprocal lattice vectors
     5.946426109 -0.000024088 -0.000908992     0.168169451  0.000022980  0.007935251
    -0.001439428 10.332281444  0.000583093     0.000000408  0.096784040  0.000101360
    -1.106295648 -0.024549321 23.445471811     0.000006520 -0.000002406  0.042652464
  length of vectors
     5.946426179 10.332281560 23.471570914     0.168356565  0.096784093  0.042652465

VASP's OUTCAR for polymorph S6, relaxed in r2SCAN+rVV10
  FREE ENERGIE OF THE ION-ELECTRON SYSTEM (eV)
  ---------------------------------------------------
  free  energy   TOTEN  =      -531.78592578 eV
  energy  without entropy=     -531.78592578  energy(sigma->0) =     -531.78592578
  in kB      -2.47118    -2.16550    -2.32008     0.00282    -0.00911    -0.00550
  external pressure =       -2.32 kB  Pullay stress =        0.00 kB
 VOLUME and BASIS-vectors are now :
 -----------------------------------------------------------------------------
  energy-cutoff  :      600.00
  volume of cell :     1415.05
      direct lattice vectors                 reciprocal lattice vectors
     5.924162546 -0.000143269  0.001530391     0.168798155  0.000021350  0.008035559
    -0.001143174 10.293933292 -0.003335902     0.000002330  0.097144622  0.000076416
    -1.104600222 -0.018225965 23.203721188    -0.000011133  0.000013965  0.043096017
  length of vectors
     5.924162745 10.293933896 23.230005398     0.168989312  0.097144652  0.043096020

VASP's OUTCAR for polymorph S8, relaxed in r2SCAN+D3(BJ)
  FREE ENERGIE OF THE ION-ELECTRON SYSTEM (eV)
  ---------------------------------------------------
  free  energy   TOTEN  =      -550.97350135 eV
  energy  without entropy=     -550.97350135  energy(sigma->0) =     -550.97350135
 Edisp (eV)   -5.12420
  in kB      -2.63058    -2.49108    -2.57033     0.00306    -0.00438     0.00336
  external pressure =       -2.56 kB  Pullay stress =        0.00 kB
 VOLUME and BASIS-vectors are now :
 -----------------------------------------------------------------------------
  energy-cutoff  :      600.00
  volume of cell :     1429.44
      direct lattice vectors                 reciprocal lattice vectors
     5.930854336  0.000000789  0.001524701     0.168608133  0.000011003  0.006375943
    -0.000633771 10.322695190 -0.001053884    -0.000000025  0.096873930  0.000047193
    -0.882908631 -0.011374359 23.348027133    -0.000011011  0.000004372  0.042829757
  length of vectors
     5.930854532 10.322695263 23.364717589     0.168728644  0.096873941  0.042829759

VASP's OUTCAR for polymorph S8, relaxed in r2SCAN+D4
  FREE ENERGIE OF THE ION-ELECTRON SYSTEM (eV)
  ---------------------------------------------------
  free  energy   TOTEN  =      -550.17946605 eV
  energy  without entropy=     -550.17946605  energy(sigma->0) =     -550.17946605
  Edisp (eV):   -4.28026
  in kB      -2.53748    -2.41211    -2.44686     0.00356    -0.00384     0.01077
  external pressure =       -2.47 kB  Pullay stress =        0.00 kB
 VOLUME and BASIS-vectors are now :
 -----------------------------------------------------------------------------
  energy-cutoff  :      600.00
  volume of cell :     1445.09
      direct lattice vectors                 reciprocal lattice vectors
     5.944172749 -0.000027340  0.002706774     0.168229119  0.000011805  0.006302132
    -0.000684132 10.345738971 -0.001116891     0.000000423  0.096658156  0.000047450
    -0.880281335 -0.011531613 23.498251078    -0.000019378  0.000004593  0.042555635
  length of vectors
     5.944173365 10.345739054 23.514736484     0.168347122  0.096658168  0.042555640

VASP's OUTCAR for polymorph S8, relaxed in r2SCAN+rVV10
  FREE ENERGIE OF THE ION-ELECTRON SYSTEM (eV)
  ---------------------------------------------------
  free  energy   TOTEN  =      -531.78092179 eV
  energy  without entropy=     -531.78092179  energy(sigma->0) =     -531.78092179
  in kB      -2.17765    -2.04998    -1.93685     0.00124    -0.00740    -0.01272
  external pressure =       -2.05 kB  Pullay stress =        0.00 kB
 VOLUME and BASIS-vectors are now :
 -----------------------------------------------------------------------------
  energy-cutoff  :      600.00
  volume of cell :     1409.88
      direct lattice vectors                 reciprocal lattice vectors
     5.917408428  0.001120388  0.002941728     0.168989629  0.000042632  0.006559637
    -0.002582302 10.294632971 -0.000381001    -0.000018409  0.097137991  0.000034100
    -0.898362421 -0.008294896 23.143701420    -0.000021480  0.000001594  0.043207467
  length of vectors
     5.917409265 10.294633302 23.161132081     0.169116899  0.097137999  0.043207472

VASP's OUTCAR for polymorph S353, relaxed in r2SCAN+D3(BJ)
  FREE ENERGIE OF THE ION-ELECTRON SYSTEM (eV)
  ---------------------------------------------------
  free  energy   TOTEN  =      -137.55432307 eV
  energy  without entropy=     -137.55432307  energy(sigma->0) =     -137.55432307
 Edisp (eV)   -1.19672
  in kB      -2.15046    -2.19044    -2.24592    -0.00639    -0.04840    -0.01074
  external pressure =       -2.20 kB  Pullay stress =        0.00 kB
 VOLUME and BASIS-vectors are now :
 -----------------------------------------------------------------------------
  energy-cutoff  :      600.00
  volume of cell :      379.74
      direct lattice vectors                 reciprocal lattice vectors
     5.954326687 -0.000342181 -0.000715539     0.167953378  0.095326096  0.023283514
    -2.964524268  5.223704088 -0.002295730     0.000013247  0.191450766  0.018678158
    -1.016626896 -1.191165530 12.210144929     0.000009845  0.000041583  0.081903986
  length of vectors
     5.954326739  6.006287856 12.310160225     0.194518697  0.192359740  0.081903997

VASP's OUTCAR for polymorph S353, relaxed in r2SCAN+D4
  FREE ENERGIE OF THE ION-ELECTRON SYSTEM (eV)
  ---------------------------------------------------
  free  energy   TOTEN  =      -137.37307384 eV
  energy  without entropy=     -137.37307384  energy(sigma->0) =     -137.37307384
  Edisp (eV):   -1.00021
  in kB      -2.33147    -2.30147    -2.41240    -0.01754    -0.00967     0.01536
  external pressure =       -2.35 kB  Pullay stress =        0.00 kB
 VOLUME and BASIS-vectors are now :
 -----------------------------------------------------------------------------
  energy-cutoff  :      600.00
  volume of cell :      384.87
      direct lattice vectors                 reciprocal lattice vectors
     5.970425796 -0.001639001 -0.009880400     0.167557895  0.095419312  0.023843683
    -2.973676292  5.228673676 -0.027407908     0.000084927  0.191403962  0.019567822
    -1.037857557 -1.261118507 12.340219898     0.000134347  0.000501512  0.081098385
  length of vectors
     5.970434196  6.015191626 12.447834966     0.194291056  0.192401620  0.081100046

VASP's OUTCAR for polymorph S353, relaxed in r2SCAN+rVV10
  FREE ENERGIE OF THE ION-ELECTRON SYSTEM (eV)
  ---------------------------------------------------
  free  energy   TOTEN  =      -132.75098433 eV
  energy  without entropy=     -132.75098433  energy(sigma->0) =     -132.75098433
  in kB      -2.39474    -2.16213    -2.39045     0.01554    -0.04462    -0.04991
  external pressure =       -2.32 kB  Pullay stress =        0.00 kB
 VOLUME and BASIS-vectors are now :
 -----------------------------------------------------------------------------
  energy-cutoff  :      600.00
  volume of cell :      376.74
      direct lattice vectors                 reciprocal lattice vectors
     5.944087215  0.001783853 -0.010563228     0.168246247  0.095588059  0.022803427
    -2.960712362  5.212725854 -0.006385095    -0.000025172  0.191846248  0.018233298
    -0.991531207 -1.155937638 12.161121112     0.000146127  0.000183756  0.082258641
  length of vectors
     5.944096868  5.994861908 12.256108381     0.194843200  0.192710759  0.082258976

VASP's OUTCAR for polymorph S326, relaxed in r2SCAN+D3(BJ)
  FREE ENERGIE OF THE ION-ELECTRON SYSTEM (eV)
  ---------------------------------------------------
  free  energy   TOTEN  =      -137.72586207 eV
  energy  without entropy=     -137.72586207  energy(sigma->0) =     -137.72586207
 Edisp (eV)   -1.45824
  in kB      -2.31000    -2.33763    -2.33642     0.01317    -0.00245    -0.00651
  external pressure =       -2.33 kB  Pullay stress =        0.00 kB
 VOLUME and BASIS-vectors are now :
 -----------------------------------------------------------------------------
  energy-cutoff  :      600.00
  volume of cell :      309.06
      direct lattice vectors                 reciprocal lattice vectors
     5.973266752  0.001182807  0.000397472     0.167421896 -0.030574397 -0.049014904
     1.105770895  6.063364281 -0.005170869    -0.000029356  0.164888075 -0.049507688
     2.965603851  2.562119843  8.531522423    -0.000007818  0.000101361  0.117184652
  length of vectors
     5.973266882  6.163371027  9.388617531     0.177108289  0.172160069  0.117184696

VASP's OUTCAR for polymorph S326, relaxed in r2SCAN+D4
  FREE ENERGIE OF THE ION-ELECTRON SYSTEM (eV)
  ---------------------------------------------------
  free  energy   TOTEN  =      -137.47941264 eV
  energy  without entropy=     -137.47941264  energy(sigma->0) =     -137.47941264
  Edisp (eV):   -1.19769
  in kB      -2.30650    -2.32832    -2.31244     0.01924    -0.00608    -0.00944
  external pressure =       -2.32 kB  Pullay stress =        0.00 kB
 VOLUME and BASIS-vectors are now :
 -----------------------------------------------------------------------------
  energy-cutoff  :      600.00
  volume of cell :      312.23
      direct lattice vectors                 reciprocal lattice vectors
     5.987087512 -0.000538181  0.001759459     0.167037786 -0.030418831 -0.049001224
     1.106582083  6.099145324 -0.014037346     0.000029176  0.163838952 -0.049164321
     2.973668637  2.563716981  8.545291681    -0.000034345  0.000275401  0.116952834
  length of vectors
     5.987087795  6.198733309  9.404113985     0.176714593  0.171056521  0.116953163

VASP's OUTCAR for polymorph S326, relaxed in r2SCAN+rVV10
  FREE ENERGIE OF THE ION-ELECTRON SYSTEM (eV)
  ---------------------------------------------------
  free  energy   TOTEN  =      -132.99261310 eV
  energy  without entropy=     -132.99261310  energy(sigma->0) =     -132.99261310
  in kB      -2.12327    -2.16833    -2.03403     0.04130     0.06803    -0.01651
  external pressure =       -2.11 kB  Pullay stress =        0.00 kB
 VOLUME and BASIS-vectors are now :
 -----------------------------------------------------------------------------
  energy-cutoff  :      600.00
  volume of cell :      307.27
      direct lattice vectors                 reciprocal lattice vectors
     5.965509208  0.003329924 -0.003600430     0.167617597 -0.030456246 -0.049187563
     1.099763707  6.047749399  0.003009045    -0.000122285  0.165397703 -0.049641693
     2.964392439  2.558615378  8.517570161     0.000070896 -0.000071305  0.117401120
  length of vectors
     5.965511224  6.146931109  9.374600611     0.177320778  0.172686748  0.117401163

VASP's OUTCAR for polymorph S327, relaxed in r2SCAN+D3(BJ)
  FREE ENERGIE OF THE ION-ELECTRON SYSTEM (eV)
  ---------------------------------------------------
  free  energy   TOTEN  =      -137.72289024 eV
  energy  without entropy=     -137.72289024  energy(sigma->0) =     -137.72289024
 Edisp (eV)   -1.45910
  in kB      -2.43686    -2.45431    -2.44120     0.00000    -0.00000    -0.00867
  external pressure =       -2.44 kB  Pullay stress =        0.00 kB
 VOLUME and BASIS-vectors are now :
 -----------------------------------------------------------------------------
  energy-cutoff  :      600.00
  volume of cell :      309.09
      direct lattice vectors                 reciprocal lattice vectors
     0.032067693 -0.000000000 -5.820182379    -0.000045082  0.000000000 -0.171816170
    -5.963699345 -0.000000000  0.001564781    -0.167681398 -0.056149144 -0.000923881
    -2.981849673  8.904855187  0.000782390    -0.000000000  0.112298289 -0.000000000
  length of vectors
     5.820270721  5.963699551  9.390839898     0.171816176  0.176835040  0.112298289

VASP's OUTCAR for polymorph S327, relaxed in r2SCAN+D4
  FREE ENERGIE OF THE ION-ELECTRON SYSTEM (eV)
  ---------------------------------------------------
  free  energy   TOTEN  =      -137.47593605 eV
  energy  without entropy=     -137.47593605  energy(sigma->0) =     -137.47593605
  Edisp (eV):   -1.19745
  in kB      -2.43403    -2.43221    -2.40158     0.00000    -0.00000    -0.00639
  external pressure =       -2.42 kB  Pullay stress =        0.00 kB
 VOLUME and BASIS-vectors are now :
 -----------------------------------------------------------------------------
  energy-cutoff  :      600.00
  volume of cell :      312.43
      direct lattice vectors                 reciprocal lattice vectors
     0.031489431 -0.000000000 -5.860707173    -0.000025582  0.000000000 -0.170628011
    -5.977915977 -0.000000000  0.000896271    -0.167282513 -0.056067964 -0.000898805
    -2.988957988  8.917748440  0.000448135    -0.000000000  0.112135928 -0.000000000
  length of vectors
     5.860791769  5.977916044  9.405323349     0.170628013  0.176430903  0.112135928

VASP's OUTCAR for polymorph S327, relaxed in r2SCAN+rVV10
  FREE ENERGIE OF THE ION-ELECTRON SYSTEM (eV)
  ---------------------------------------------------
  free  energy   TOTEN  =      -132.98980327 eV
  energy  without entropy=     -132.98980327  energy(sigma->0) =     -132.98980327
  in kB      -2.00708    -2.00624    -2.18395     0.00000    -0.00000    -0.01647
  external pressure =       -2.07 kB  Pullay stress =        0.00 kB
 VOLUME and BASIS-vectors are now :
 -----------------------------------------------------------------------------
  energy-cutoff  :      600.00
  volume of cell :      306.98
      direct lattice vectors                 reciprocal lattice vectors
     0.044841425 -0.000000000 -5.798296497     0.000426770  0.000000000 -0.172461147
    -5.953649918  0.000000000 -0.014732830    -0.167960978 -0.056227004 -0.001298935
    -2.976824959  8.892524368 -0.007366415     0.000000000  0.112454007 -0.000000000
  length of vectors
     5.798469887  5.953668147  9.377554624     0.172461675  0.177127224  0.112454007

VASP's OUTCAR for CrCl3, relaxed in r2SCAN+D3(BJ)
  FREE ENERGIE OF THE ION-ELECTRON SYSTEM (eV)
  ---------------------------------------------------
  free  energy   TOTEN  =       -83.02206242 eV
  energy  without entropy=      -83.02206242  energy(sigma->0) =      -83.02206242
 Edisp (eV)   -0.97181
  in kB      -4.11405    -4.11405    -4.12324    -0.00000    -0.00000     0.00000
  external pressure =       -4.12 kB  Pullay stress =        0.00 kB
 VOLUME and BASIS-vectors are now :
 -----------------------------------------------------------------------------
  energy-cutoff  :      600.00
  volume of cell :      176.79
      direct lattice vectors                 reciprocal lattice vectors
     2.979999244  5.161510098 -0.000000000     0.167785277  0.096870875  0.058001562
    -2.979999244  5.161510098  0.000000000    -0.167785277  0.096870875  0.058001562
     0.000000000 -3.441006732  5.746971712     0.000000000 -0.000000000  0.174004685
  length of vectors
     5.959998489  5.959998489  6.698373772     0.202237600  0.202237600  0.174004685

VASP's OUTCAR for CrCl3, relaxed in r2SCAN+D4
  FREE ENERGIE OF THE ION-ELECTRON SYSTEM (eV)
  ---------------------------------------------------
  free  energy   TOTEN  =       -82.83968078 eV
  energy  without entropy=      -82.83968078  energy(sigma->0) =      -82.83968078
  Edisp (eV):   -0.77731
  in kB      -4.21372    -4.21372    -4.36915    -0.00000    -0.00000     0.00000
  external pressure =       -4.27 kB  Pullay stress =        0.00 kB
 VOLUME and BASIS-vectors are now :
 -----------------------------------------------------------------------------
  energy-cutoff  :      600.00
  volume of cell :      179.12
      direct lattice vectors                 reciprocal lattice vectors
     2.985882993  5.171701050  0.000000000     0.167454653  0.096679989  0.057475441
    -2.985882993  5.171701050  0.000000000    -0.167454653  0.096679989  0.057475441
     0.000000000 -3.447800700  5.799578532     0.000000000 -0.000000000  0.172426323
  length of vectors
     5.971765986  5.971765986  6.747032001     0.201721361  0.201721361  0.172426323

VASP's OUTCAR for CrCl3, relaxed in r2SCAN+rVV10
  FREE ENERGIE OF THE ION-ELECTRON SYSTEM (eV)
  ---------------------------------------------------
  free  energy   TOTEN  =       -80.05468228 eV
  energy  without entropy=      -80.05468228  energy(sigma->0) =      -80.05468228
  in kB      -4.51213    -4.51213    -4.52158     0.00000    -0.00000    -0.00000
  external pressure =       -4.52 kB  Pullay stress =        0.00 kB
 VOLUME and BASIS-vectors are now :
 -----------------------------------------------------------------------------
  energy-cutoff  :      600.00
  volume of cell :      176.64
      direct lattice vectors                 reciprocal lattice vectors
    -2.979574426  5.160774291  0.000000000    -0.167809200  0.096884687  0.058035609
     2.979574426  5.160774291  0.000000000     0.167809200  0.096884687 -0.116071217
    -2.979574426 -1.720258097 -5.743600193    -0.000000000  0.000000000 -0.174106826
  length of vectors
     5.959148852  5.959148852  6.695229261     0.202273829  0.225874075  0.174106826

VASP's OUTCAR for SnCl4, relaxed in r2SCAN+D3(BJ)
  FREE ENERGIE OF THE ION-ELECTRON SYSTEM (eV)
  ---------------------------------------------------
  free  energy   TOTEN  =      -109.83663455 eV
  energy  without entropy=     -109.83663455  energy(sigma->0) =     -109.83663455
 Edisp (eV)   -0.87724
  in kB      -0.25728    -0.23345    -0.20035    -0.00000     0.00000    -0.02644
  external pressure =       -0.23 kB  Pullay stress =        0.00 kB
 VOLUME and BASIS-vectors are now :
 -----------------------------------------------------------------------------
  energy-cutoff  :      600.00
  volume of cell :      303.76
      direct lattice vectors                 reciprocal lattice vectors
     0.000000000 -5.372757706  0.000000000    -0.083874233 -0.186124157 -0.041874017
    -5.963148603  2.686378853  0.003690007    -0.167683198  0.000000000  0.021726725
    -1.228347808  2.686378853 -9.480181112    -0.000065268 -0.000000000 -0.105474760
  length of vectors
     5.372757706  6.540320039  9.929718203     0.208399909  0.169084906  0.105474780

VASP's OUTCAR for SnCl4, relaxed in r2SCAN+D4
  FREE ENERGIE OF THE ION-ELECTRON SYSTEM (eV)
  ---------------------------------------------------
  free  energy   TOTEN  =      -109.73976370 eV
  energy  without entropy=     -109.73976370  energy(sigma->0) =     -109.73976370
  Edisp (eV):   -0.77342
  in kB      -0.25327    -0.24056    -0.22056     0.00000     0.00000    -0.02817
  external pressure =       -0.24 kB  Pullay stress =        0.00 kB
 VOLUME and BASIS-vectors are now :
 -----------------------------------------------------------------------------
  energy-cutoff  :      600.00
  volume of cell :      306.32
      direct lattice vectors                 reciprocal lattice vectors
     0.000000000 -5.390728022  0.000000000    -0.083733812 -0.185503701 -0.041801316
    -5.975116753  2.695364011  0.007638624    -0.167333196  0.000000000  0.021550506
    -1.224564415  2.695364011 -9.508374177    -0.000134428 -0.000000000 -0.105153138
  length of vectors
     5.390728022  6.554926828  9.958600537     0.207774696  0.168715212  0.105153224

VASP's OUTCAR for SnCl4, relaxed in r2SCAN+rVV10
  FREE ENERGIE OF THE ION-ELECTRON SYSTEM (eV)
  ---------------------------------------------------
  free  energy   TOTEN  =      -106.20713204 eV
  energy  without entropy=     -106.20713204  energy(sigma->0) =     -106.20713204
  in kB      -0.14218    -0.03409    -0.10977    -0.00000     0.00000     0.06649
  external pressure =       -0.10 kB  Pullay stress =        0.00 kB
 VOLUME and BASIS-vectors are now :
 -----------------------------------------------------------------------------
  energy-cutoff  :      600.00
  volume of cell :      294.13
      direct lattice vectors                 reciprocal lattice vectors
    -0.000000000 -5.294004060  0.000000000    -0.084335151 -0.188892942 -0.042503902
    -5.919657974  2.647002030 -0.017992423    -0.168994144  0.000000000  0.021538576
    -1.196671358  2.647002030 -9.389221265     0.000323841 -0.000000000 -0.106546379
  length of vectors
     5.294004060  6.484542698  9.828332415     0.211186038  0.170361178  0.106546872

VASP's OUTCAR for SnCl4 gas, relaxed in r2SCAN+D3(BJ)
  FREE ENERGIE OF THE ION-ELECTRON SYSTEM (eV)
  ---------------------------------------------------
  free  energy   TOTEN  =       -54.35580069 eV
  energy  without entropy=      -54.35580069  energy(sigma->0) =      -54.35580069
 Edisp (eV)   -0.06531
  in kB      -0.02914    -0.03156    -0.03116     0.00085     0.00014     0.00034
  external pressure =       -0.03 kB  Pullay stress =        0.00 kB
 VOLUME and BASIS-vectors are now :
 -----------------------------------------------------------------------------
  energy-cutoff  :      600.00
  volume of cell :     3090.46
      direct lattice vectors                 reciprocal lattice vectors
    14.074610000  0.000000000  0.000000000     0.071049926 -0.000000000 -0.000000000
     0.000000000 14.603140000  0.000000000     0.000000000  0.068478423 -0.000000000
     0.000000000  0.000000000 15.036290000     0.000000000 -0.000000000  0.066505767
  length of vectors
    14.074610000 14.603140000 15.036290000     0.071049926  0.068478423  0.066505767

VASP's OUTCAR for SnCl4 gas, relaxed in r2SCAN+D4
  FREE ENERGIE OF THE ION-ELECTRON SYSTEM (eV)
  ---------------------------------------------------
  free  energy   TOTEN  =       -54.34858117 eV
  energy  without entropy=      -54.34858117  energy(sigma->0) =      -54.34858117
  Edisp (eV):   -0.05802
  in kB      -0.01930    -0.02190    -0.02139     0.00088     0.00000     0.00008
  external pressure =       -0.02 kB  Pullay stress =        0.00 kB
 VOLUME and BASIS-vectors are now :
 -----------------------------------------------------------------------------
  energy-cutoff  :      600.00
  volume of cell :     3090.46
      direct lattice vectors                 reciprocal lattice vectors
    14.074610000  0.000000000  0.000000000     0.071049926 -0.000000000 -0.000000000
     0.000000000 14.603140000  0.000000000     0.000000000  0.068478423 -0.000000000
     0.000000000  0.000000000 15.036290000     0.000000000 -0.000000000  0.066505767
  length of vectors
    14.074610000 14.603140000 15.036290000     0.071049926  0.068478423  0.066505767

VASP's OUTCAR for SnCl4 gas, relaxed in r2SCAN+rVV10
  FREE ENERGIE OF THE ION-ELECTRON SYSTEM (eV)
  ---------------------------------------------------
  free  energy   TOTEN  =       -52.49651381 eV
  energy  without entropy=      -52.49651381  energy(sigma->0) =      -52.49651381
  in kB      -0.00178    -0.00478    -0.00674    -0.00004     0.00054    -0.00052
  external pressure =       -0.00 kB  Pullay stress =        0.00 kB
 VOLUME and BASIS-vectors are now :
 -----------------------------------------------------------------------------
  energy-cutoff  :      600.00
  volume of cell :     3090.46
      direct lattice vectors                 reciprocal lattice vectors
    14.074610000  0.000000000  0.000000000     0.071049926 -0.000000000 -0.000000000
     0.000000000 14.603140000 -0.000000000     0.000000000  0.068478423 -0.000000000
     0.000000000  0.000000000 15.036290000    -0.000000000  0.000000000  0.066505767
  length of vectors
    14.074610000 14.603140000 15.036290000     0.071049926  0.068478423  0.066505767
